# The linear electro-optic effect: ZrTa2In3F23, polymorph F2

The nominal charges in ZrTa2In3F23 are Zr +4, Ta +5, In +3 and F -1.

The state of this polymorph that was run is F2-1.

The modes are from r²SCAN+rVV10, and the response to a field from r²SCAN, in our DFT code.

A field changes the inverse of ε∞ by r times the field, which is the linear electro-optic effect. In a field too fast for the crystal to change its shape, r has two parts. The electrons' is −4d/n⁴ along a principal axis, from the second-harmonic tensor d that was calculated with the piezoelectricity. In pm/V, with the light's pairs xx, yy, zz, yz, xz and xy as rows and the field along x, y and z as columns, it is:

```
 0.079   0.024   0.031
-0.061  -0.119   0.003
-0.010  -0.055   0.010
-0.003   0.003  -0.055
 0.032  -0.004  -0.010
 0.025  -0.062  -0.003
```

The ions' part comes from modes that both carry a dipole p and have a Raman tensor R. A field E moves the mode by p·E/ω², which changes ε∞ by 4πR/V times that. The dipoles and tensors are those calculated for the infrared and Raman spectra. Each mode gives the following to r₂₁, the largest entry of the whole, and to its own largest entry, in pm/V:

| cm⁻¹ | Symmetry | Size of p (e/√amu) | Size of R (Å²/√amu) | To r₂₁ | Its largest |
| --- | --- | --- | --- | --- | --- |
| 37.3 | A | 0.0359 | 0.073 | -0.0387 | 0.0899 |
| 38.3 | A | 0.0126 | 0.051 | -0.0012 | 0.0249 |
| 42.3 | A | 0.0440 | 0.089 | -0.0093 | 0.0893 |
| 45.5 | A | 0.0244 | 0.051 | -0.0084 | 0.0259 |
| 46.2 | A | 0.0261 | 0.126 | -0.0044 | 0.0762 |
| 48.8 | A | 0.0205 | 0.213 | 0.0246 | 0.1194 |
| 54.5 | A | 0.0734 | 0.050 | 0.0049 | 0.0716 |
| 55.5 | A | 0.0376 | 0.099 | -0.0092 | 0.0388 |
| 57.2 | A | 0.0576 | 0.189 | -0.0118 | 0.1556 |
| 60.3 | A | 0.0686 | 0.025 | -0.0036 | 0.0123 |
| 65.1 | A | 0.0807 | 0.092 | -0.0036 | 0.0700 |
| 66.0 | A | 0.0605 | 0.100 | -0.0080 | 0.0820 |
| 70.3 | A | 0.0414 | 0.070 | -0.0002 | 0.0260 |
| 71.5 | A | 0.1335 | 0.066 | -0.0338 | 0.1085 |
| 74.0 | A | 0.1362 | 0.092 | -0.0026 | 0.0853 |
| 76.3 | A | 0.0793 | 0.049 | -0.0085 | 0.0268 |
| 77.3 | A | 0.1098 | 0.044 | -0.0058 | 0.0270 |
| 78.9 | A | 0.1220 | 0.057 | -0.0504 | 0.0504 |
| 81.4 | A | 0.1084 | 0.071 | -0.0256 | 0.0431 |
| 84.1 | A | 0.1475 | 0.170 | -0.0981 | 0.1385 |
| 86.9 | A | 0.0539 | 0.100 | 0.0077 | 0.0283 |
| 88.7 | A | 0.0310 | 0.097 | 0.0135 | 0.0230 |
| 91.8 | A | 0.1402 | 0.109 | -0.0591 | 0.0630 |
| 93.2 | A | 0.0953 | 0.123 | -0.0627 | 0.0627 |
| 97.8 | A | 0.1458 | 0.118 | -0.0194 | 0.0802 |
| 101.5 | A | 0.0955 | 0.079 | -0.0150 | 0.0276 |
| 103.1 | A | 0.0761 | 0.122 | -0.0087 | 0.0417 |
| 104.2 | A | 0.0951 | 0.180 | 0.0693 | 0.0693 |
| 105.2 | A | 0.1176 | 0.165 | 0.0734 | 0.0843 |
| 108.4 | A | 0.0519 | 0.131 | -0.0152 | 0.0406 |
| 111.4 | A | 0.0392 | 0.120 | -0.0019 | 0.0150 |
| 112.8 | A | 0.0945 | 0.180 | 0.0508 | 0.0563 |
| 115.3 | A | 0.1760 | 0.103 | -0.0065 | 0.0583 |
| 118.0 | A | 0.1321 | 0.078 | -0.0272 | 0.0293 |
| 120.7 | A | 0.1475 | 0.169 | -0.0251 | 0.0735 |
| 125.2 | A | 0.0895 | 0.146 | 0.0001 | 0.0336 |
| 125.7 | A | 0.0814 | 0.193 | -0.0023 | 0.0612 |
| 128.3 | A | 0.1550 | 0.133 | -0.0447 | 0.0705 |
| 132.5 | A | 0.1710 | 0.179 | -0.0042 | 0.0851 |
| 134.2 | A | 0.1141 | 0.086 | -0.0018 | 0.0270 |
| 137.0 | A | 0.0844 | 0.167 | -0.0213 | 0.0291 |
| 138.8 | A | 0.1883 | 0.232 | -0.0002 | 0.0594 |
| 140.1 | A | 0.1390 | 0.110 | -0.0028 | 0.0355 |
| 143.0 | A | 0.1118 | 0.217 | -0.0077 | 0.0820 |
| 145.1 | A | 0.1006 | 0.211 | 0.0569 | 0.0569 |
| 148.3 | A | 0.2812 | 0.133 | 0.0349 | 0.1183 |
| 150.3 | A | 0.1555 | 0.235 | -0.0531 | 0.0790 |
| 150.9 | A | 0.2111 | 0.227 | 0.0052 | 0.0883 |
| 155.9 | A | 0.1080 | 0.270 | 0.0007 | 0.0703 |
| 158.0 | A | 0.2345 | 0.116 | -0.0002 | 0.0481 |
| 160.7 | A | 0.1228 | 0.120 | 0.0139 | 0.0231 |
| 162.8 | A | 0.2650 | 0.340 | -0.0313 | 0.1904 |
| 164.7 | A | 0.1543 | 0.373 | -0.0032 | 0.0968 |
| 166.9 | A | 0.2453 | 0.168 | -0.0109 | 0.0527 |
| 168.6 | A | 0.5309 | 0.182 | 0.0361 | 0.2088 |
| 172.5 | A | 0.1797 | 0.148 | 0.0036 | 0.0254 |
| 175.3 | A | 0.2056 | 0.191 | -0.0058 | 0.0409 |
| 175.5 | A | 0.1699 | 0.236 | -0.0028 | 0.0525 |
| 178.8 | A | 0.1707 | 0.212 | -0.0039 | 0.0395 |
| 180.7 | A | 0.1449 | 0.083 | 0.0049 | 0.0234 |
| 184.9 | A | 0.3129 | 0.131 | -0.0023 | 0.0385 |
| 186.2 | A | 0.2906 | 0.212 | -0.0035 | 0.0822 |
| 189.4 | A | 0.3014 | 0.151 | -0.0227 | 0.0709 |
| 191.3 | A | 0.3525 | 0.238 | -0.0002 | 0.1204 |
| 193.0 | A | 0.3101 | 0.141 | 0.0260 | 0.0466 |
| 195.6 | A | 0.5607 | 0.090 | -0.0284 | 0.0728 |
| 197.5 | A | 0.6096 | 0.334 | 0.1288 | 0.1759 |
| 202.1 | A | 0.2924 | 0.179 | -0.0027 | 0.0458 |
| 206.9 | A | 0.2203 | 0.310 | 0.0316 | 0.0501 |
| 211.3 | A | 0.2661 | 0.281 | -0.0488 | 0.0553 |
| 212.0 | A | 0.2304 | 0.211 | -0.0042 | 0.0434 |
| 215.1 | A | 0.1447 | 0.149 | 0.0181 | 0.0181 |
| 216.8 | A | 0.3404 | 0.141 | 0.0053 | 0.0340 |
| 219.2 | A | 0.2982 | 0.285 | -0.0022 | 0.1203 |
| 222.1 | A | 0.2593 | 0.294 | 0.0451 | 0.0557 |
| 225.1 | A | 0.3228 | 0.233 | -0.0104 | 0.0735 |
| 226.7 | A | 0.0861 | 0.396 | 0.0089 | 0.0189 |
| 229.6 | A | 0.2999 | 0.409 | -0.0737 | 0.0934 |
| 230.8 | A | 0.0774 | 0.282 | 0.0227 | 0.0227 |
| 233.7 | A | 0.4503 | 0.320 | 0.0223 | 0.1338 |
| 238.4 | A | 0.2039 | 0.274 | -0.0052 | 0.0451 |
| 240.3 | A | 0.1666 | 0.238 | -0.0411 | 0.0411 |
| 242.5 | A | 0.3046 | 0.193 | -0.0322 | 0.0322 |
| 244.0 | A | 0.0908 | 0.499 | 0.0099 | 0.0381 |
| 246.2 | A | 0.3382 | 0.556 | 0.0318 | 0.1606 |
| 247.2 | A | 0.2297 | 0.390 | 0.0772 | 0.0772 |
| 253.6 | A | 0.2405 | 0.412 | -0.0085 | 0.0744 |
| 257.8 | A | 0.1866 | 0.291 | 0.0044 | 0.0292 |
| 260.0 | A | 0.2789 | 0.311 | 0.0205 | 0.0451 |
| 264.1 | A | 0.1931 | 0.231 | 0.0062 | 0.0293 |
| 268.2 | A | 0.3809 | 0.283 | -0.0319 | 0.0484 |
| 270.5 | A | 0.0910 | 0.520 | -0.0232 | 0.0261 |
| 271.8 | A | 0.1868 | 0.387 | -0.0008 | 0.0411 |
| 276.3 | A | 0.0833 | 0.385 | 0.0119 | 0.0149 |
| 276.9 | A | 0.1889 | 0.267 | 0.0192 | 0.0249 |
| 278.8 | A | 0.1536 | 0.345 | 0.0179 | 0.0301 |
| 279.7 | A | 0.2188 | 0.458 | -0.0235 | 0.0531 |
| 282.8 | A | 0.0346 | 0.457 | 0.0033 | 0.0060 |
| 285.7 | A | 0.1780 | 0.715 | 0.0416 | 0.0599 |
| 288.2 | A | 0.3562 | 0.572 | 0.0162 | 0.0750 |
| 290.9 | A | 0.2137 | 0.558 | -0.0053 | 0.0423 |
| 292.6 | A | 0.4059 | 0.148 | 0.0122 | 0.0385 |
| 293.5 | A | 0.2260 | 0.628 | -0.0624 | 0.0624 |
| 298.4 | A | 0.0846 | 0.349 | 0.0032 | 0.0158 |
| 300.4 | A | 0.2149 | 0.588 | -0.0208 | 0.0673 |
| 301.8 | A | 0.2853 | 0.463 | -0.0808 | 0.0808 |
| 303.1 | A | 0.3021 | 0.432 | -0.0002 | 0.0741 |
| 305.0 | A | 0.2748 | 0.187 | -0.0238 | 0.0238 |
| 306.6 | A | 0.1976 | 0.362 | -0.0348 | 0.0382 |
| 309.8 | A | 0.1635 | 0.510 | -0.0039 | 0.0250 |
| 311.4 | A | 0.0877 | 0.534 | 0.0018 | 0.0269 |
| 313.7 | A | 0.1896 | 0.483 | 0.0276 | 0.0332 |
| 323.3 | A | 0.2253 | 0.387 | 0.0129 | 0.0447 |
| 325.5 | A | 0.2564 | 0.402 | -0.0034 | 0.0476 |
| 329.5 | A | 0.1999 | 0.136 | 0.0083 | 0.0092 |
| 333.5 | A | 0.1041 | 0.384 | 0.0087 | 0.0157 |
| 338.0 | A | 0.2394 | 0.563 | -0.0032 | 0.0747 |
| 344.4 | A | 0.1272 | 0.673 | 0.0043 | 0.0457 |
| 353.8 | A | 0.2027 | 0.316 | -0.0174 | 0.0243 |
| 357.6 | A | 0.2009 | 0.219 | -0.0042 | 0.0175 |
| 372.3 | A | 0.1965 | 0.349 | 0.0016 | 0.0150 |
| 375.2 | A | 0.0614 | 0.313 | -0.0044 | 0.0044 |
| 381.2 | A | 0.3603 | 0.304 | -0.0181 | 0.0248 |
| 406.2 | A | 0.3407 | 0.311 | 0.0081 | 0.0258 |
| 414.9 | A | 0.2042 | 0.391 | 0.0016 | 0.0168 |
| 422.9 | A | 0.3564 | 0.419 | -0.0143 | 0.0288 |
| 431.5 | A | 0.6213 | 0.255 | 0.0030 | 0.0251 |
| 435.6 | A | 0.1643 | 0.237 | 0.0063 | 0.0081 |
| 437.2 | A | 0.0697 | 0.238 | -0.0009 | 0.0034 |
| 442.2 | A | 0.2470 | 0.465 | -0.0235 | 0.0272 |
| 448.4 | A | 0.1591 | 0.737 | -0.0129 | 0.0218 |
| 456.3 | A | 0.2769 | 0.518 | 0.0147 | 0.0347 |
| 460.2 | A | 0.3201 | 0.223 | -0.0058 | 0.0112 |
| 465.6 | A | 0.3499 | 0.361 | -0.0095 | 0.0185 |
| 471.2 | A | 0.3066 | 0.275 | 0.0006 | 0.0103 |
| 472.8 | A | 0.7030 | 0.160 | -0.0041 | 0.0182 |
| 481.9 | A | 0.6711 | 0.322 | 0.0104 | 0.0363 |
| 483.7 | A | 0.2397 | 0.545 | 0.0095 | 0.0276 |
| 487.0 | A | 0.5846 | 0.215 | 0.0255 | 0.0255 |
| 491.1 | A | 0.5660 | 0.509 | 0.0244 | 0.0438 |
| 492.4 | A | 0.6804 | 0.696 | 0.0456 | 0.0822 |
| 497.0 | A | 0.6526 | 0.513 | 0.0014 | 0.0672 |
| 504.5 | A | 0.9227 | 0.283 | 0.0065 | 0.0582 |
| 509.9 | A | 0.5739 | 0.426 | -0.0418 | 0.0418 |
| 513.3 | A | 0.6908 | 0.523 | -0.0261 | 0.0544 |
| 523.9 | A | 0.8455 | 0.628 | -0.0112 | 0.0934 |
| 525.7 | A | 0.1922 | 0.158 | 0.0002 | 0.0044 |
| 534.6 | A | 0.7083 | 0.418 | 0.0245 | 0.0537 |
| 538.9 | A | 1.0418 | 0.204 | 0.0002 | 0.0343 |
| 545.4 | A | 1.2525 | 0.172 | 0.0007 | 0.0303 |
| 555.6 | A | 0.3553 | 0.321 | 0.0051 | 0.0159 |
| 588.2 | A | 0.4725 | 0.300 | 0.0004 | 0.0268 |
| 596.7 | A | 0.2798 | 0.417 | -0.0073 | 0.0177 |
| 610.2 | A | 0.1251 | 0.191 | -0.0003 | 0.0028 |
| 616.8 | A | 0.3089 | 0.265 | 0.0042 | 0.0076 |
| 618.6 | A | 0.1606 | 0.556 | 0.0013 | 0.0114 |
| 629.9 | A | 0.1292 | 0.130 | -0.0002 | 0.0013 |
| 634.0 | A | 0.3492 | 0.448 | 0.0048 | 0.0150 |
| 636.0 | A | 0.3187 | 0.259 | -0.0034 | 0.0148 |
| 643.0 | A | 0.4101 | 0.682 | 0.0116 | 0.0205 |
| 653.1 | A | 0.2069 | 0.166 | 0.0000 | 0.0032 |
| 671.6 | A | 0.4377 | 0.950 | -0.0135 | 0.0315 |
| 678.1 | A | 0.1568 | 0.704 | -0.0009 | 0.0084 |
| 683.2 | A | 0.6914 | 0.515 | -0.0123 | 0.0334 |
| 688.3 | A | 0.5530 | 0.578 | -0.0015 | 0.0258 |
| 694.0 | A | 0.3203 | 0.985 | 0.0236 | 0.0335 |
| 710.9 | A | 0.2526 | 1.287 | -0.0078 | 0.0366 |
| 716.4 | A | 0.1602 | 0.955 | -0.0027 | 0.0150 |
| 739.2 | A | 0.0615 | 0.520 | 0.0000 | 0.0026 |
| 743.4 | A | 0.2921 | 1.062 | 0.0031 | 0.0306 |
| 747.0 | A | 0.2163 | 3.346 | -0.0187 | 0.0614 |

Together with the electrons' part, the tensor at zero strain is:

```
 0.049   0.077  -0.009
-0.402  -0.381   0.349
-0.037  -0.089  -0.325
 0.202  -0.093  -0.328
-0.046   0.034  -0.059
-0.066  -0.176   0.084
```

So r₂₁ is -0.061 from the electrons plus -0.340 from the ions, or -0.402 pm/V. The estimate for d gives an error under 0.001, an error of 0.052 Å² in each atom's Raman slopes 0.049, the tests of the frequencies 0.001 and the error of ε∞ 0.003, which is 0.049 in quadrature. A slow field also strains the crystal, which adds a part that isn't included. The light's frequency is taken as zero.

The error bars are numerical, and rounded up. They leave out the functional's own error, which is usually the larger, and all effects of temperature.
